# A search for the first reaction for F1-2: Sr6Ti3Ge2RuO18

Its self-consistent runs, the preliminary ones and those for corrections included. Energies and band edges depend on the cutoff and k-points, and different programs and functionals share no zero
| Program | Functional | Cutoff (eV) | Cell | Å³/atom | k-points | Energy (eV) | Pressure (GPa) | Largest force (eV/Å) |
| --- | --- | --- | --- | --- | --- | --- | --- | --- |
| VASP | r2scan+rvv10 (spin) | 500 | Sr2Ge1Ti1O6 | 11.342 | 8 | −132.63279 |  | 0.0613 |
| VASP | r2scan+rvv10 | 600 | Sr2Ge1Ti1O6 | 11.366 | 4 | −132.63808 | 0.004 | 0.0018 |
| VASP | r2scan+rvv10 | 600 | Sr2Ge1Ti1O6 | 11.366 | 16 | −132.65443 | −0.019 | 0.0035 |
| VASP | r2scan+rvv10 (spin) | 500 | O24Ru4Sr8Ti4 | 11.975 | 6 | −567.20354 |  | 0.0271 |
| VASP | r2scan+rvv10 (spin) | 600 | O24Ru4Sr8Ti4 | 11.902 | 6 | −567.34636 | −0.055 | 0.0032 |
| VASP | r2scan+rvv10 | 500 | O24Ru4Sr8Ti4 | 11.902 | 9 | −565.90505 |  | 0.0845 |
| VASP | r2scan+rvv10 (spin) | 500 | O24Ru4Sr8Ti4 | 11.902 | 9 | −567.34692 |  | 0.0762 |
| VASP | r2scan+rvv10 (spin) | 500 | O24Ru4Sr8Ti4 | 11.902 | 15 | −566.83254 |  | 0.4038 |
| VASP | r2scan+rvv10 (spin) | 500 | O24Ru4Sr8Ti4 | 11.902 | 9 | −566.64911 |  | 0.1723 |
| VASP | r2scan+rvv10 (spin) | 600 | O24Ru4Sr8Ti4 | 11.900 | 10 | −566.96105 | −0.019 | 0.0050 |
| VASP | r2scan+rvv10 (spin) | 600 | O24Ru4Sr8Ti4 | 11.902 | 20 | −567.44341 | −0.068 | 0.0203 |
| VASP | r2scan+rvv10 (spin) | 600 | O24Ru4Sr8Ti4 | 11.900 | 33 | −566.98760 | 0.004 | 0.1776 |
| VASP | r2scan+rvv10 (spin) | 600 | O24Ru4Sr8Ti4 | 11.901 | 33 | −567.00287 | −0.004 | 0.0032 |
| VASP | r2scan+rvv10 (spin) | 500 | Sr2O12 | 13.953 | 12 | −119.07731 |  | 1.4727 |
| VASP | r2scan+rvv10 (spin) | 600 | Sr2O12 | 13.694 | 14 | −119.91213 | −0.104 | 0.0312 |
| VASP | r2scan+rvv10 (spin) | 600 | Sr2O12 | 13.680 | 14 | −119.91146 | −0.012 | 0.0088 |
| VASP | r2scan+rvv10 | 500 | Sr2O12 | 13.680 | 24 | −117.49403 |  | 0.7564 |
| VASP | r2scan+rvv10 (spin) | 500 | Sr2O12 | 13.680 | 24 | −119.90896 |  | 0.0396 |
| VASP | r2scan+rvv10 (spin) | 500 | Sr2O12 | 13.680 | 24 | −119.68584 |  | 0.1861 |
| VASP | r2scan+rvv10 (spin) | 500 | Sr2O12 | 13.680 | 24 | −119.90896 |  | 0.0434 |
| VASP | r2scan+rvv10 (spin) | 500 | Sr2O12 | 13.680 | 24 | −119.84035 |  | 0.2578 |
| VASP | r2scan+rvv10 (spin) | 500 | Sr2O12 | 13.680 | 24 | −119.90895 |  | 0.0421 |
| VASP | r2scan+rvv10 (spin) | 500 | Sr4O24 | 13.680 | 17 | −239.78076 |  | 0.0432 |
| VASP | r2scan+rvv10 (spin) | 500 | Sr2O12 | 13.680 | 27 | −119.90851 |  | 0.0399 |
| VASP | r2scan+rvv10 (spin) | 600 | Sr2O12 | 13.786 | 17 | −119.91723 | 0.066 | 0.0235 |
| VASP | r2scan+rvv10 (spin) | 600 | Sr2O12 | 13.786 | 72 | −119.91544 | 0.009 | 0.0211 |
| VASP | r2scan+rvv10 (spin) | 600 | Sr2O12 | 13.680 | 72 | −119.91399 | −0.075 | 0.0150 |
| VASP | r2scan+rvv10 (spin) | 500 | Sr2O12 | 13.953 | 33 | −119.07498 |  | 1.4675 |
| VASP | r2scan+rvv10 (spin) | 500 | Sr2O12 | 13.953 | 33 | −119.13524 |  | 1.2100 |
| VASP | r2scan+rvv10 (spin) | 500 | Sr2O12 | 13.953 | 33 | −119.13526 |  | 1.2083 |
| VASP | r2scan+rvv10 (spin) | 500 | Sr2O12 | 13.953 | 33 | −119.07498 |  | 1.4677 |
| VASP | r2scan+rvv10 (spin) | 500 | Sr2Ru2O8 | 14.575 | 8 | −157.00127 |  | 0.1992 |
| VASP | r2scan+rvv10 (spin) | 600 | Sr2Ru2O8 | 14.347 | 8 | −157.08911 | 0.103 | 0.0309 |
| VASP | r2scan+rvv10 (spin) | 600 | Sr2Ru2O8 | 14.347 | 24 | −157.08905 | 0.100 | 0.0316 |
| VASP | r2scan+rvv10 | 500 | Sr2Ru2O8 | 14.347 | 14 | −156.13265 |  | 0.1412 |
| VASP | r2scan+rvv10 (spin) | 500 | Sr2Ru2O8 | 14.347 | 14 | −157.06884 |  | 0.0242 |
| VASP | r2scan+rvv10 (spin) | 500 | Sr2Ru2O8 | 14.347 | 14 | −157.08332 |  | 0.0097 |
| VASP | r2scan+rvv10 (spin) | 500 | Sr4Ru4O16 | 14.347 | 18 | −314.16647 |  | 0.0458 |
| VASP | r2scan+rvv10 (spin) | 500 | Sr2Ru2O8 | 14.347 | 14 | −157.06839 |  | 0.0247 |
| VASP | r2scan+rvv10 (spin) | 600 | Sr2Ru2O8 | 14.347 | 24 | −157.10353 | 0.034 | 0.0138 |
| VASP | r2scan+rvv10 (spin) | 500 | Sr1Ru2O6 | 13.763 | 13 | −118.42744 |  | 1.2386 |
| VASP | r2scan+rvv10 (spin) | 600 | Sr1Ru2O6 | 13.712 | 13 | −118.76584 | −0.108 | 0.0171 |
| VASP | r2scan+rvv10 (spin) | 600 | Sr1Ru2O6 | 13.712 | 33 | −118.76599 | −0.093 | 0.0157 |
| VASP | r2scan+rvv10 | 500 | Sr1Ru2O6 | 13.712 | 16 | −118.05109 |  | 1.0817 |
| VASP | r2scan+rvv10 (spin) | 500 | Sr1Ru2O6 | 13.712 | 16 | −118.72871 |  | 0.0146 |
| VASP | r2scan+rvv10 (spin) | 500 | Sr1Ru2O6 | 13.712 | 16 | −119.03666 |  | 0.5990 |
| VASP | r2scan+rvv10 (spin) | 500 | Sr2Ru4O12 | 13.712 | 9 | −237.48509 |  | 0.0064 |
| VASP | r2scan+rvv10 (spin) | 500 | Sr1Ru2O6 | 13.712 | 18 | −118.73033 |  | 0.0144 |
| VASP | r2scan+rvv10 (spin) | 500 | Sr2Ru4O12 | 13.712 | 9 | −238.07874 |  | 0.5985 |
| VASP | r2scan+rvv10 (spin) | 500 | Sr2Ru4O12 | 13.712 | 17 | −237.89899 |  | 0.6271 |
| VASP | r2scan+rvv10 (spin) | 500 | Sr2Ru4O12 | 13.712 | 22 | −237.90180 |  | 0.6294 |
| VASP | r2scan+rvv10 (spin) | 600 | Sr1Ru2O6 | 13.562 | 7 | −119.17093 | 0.042 | 0.0275 |
| VASP | r2scan+rvv10 (spin) | 600 | Sr1Ru2O6 | 13.572 | 13 | −119.17419 | 0.012 | 0.0068 |
| VASP | r2scan+rvv10 | 600 | Sr1Ru2O6 | 13.381 | 13 | −118.37260 | 0.038 | 0.0026 |
| VASP | r2scan+rvv10 | 600 | Sr1Ru2O6 | 13.383 | 14 | −118.37369 | 0.002 | 0.0014 |
| VASP | r2scan+rvv10 (spin) | 500 | Sr2Ti2O6 | 11.924 | 12 | −138.81966 |  | 0.0113 |
| VASP | r2scan+rvv10 | 600 | Sr2Ti2O6 | 11.824 | 6 | −138.82497 | 0.016 | 0.0024 |
| VASP | r2scan+rvv10 | 600 | Sr2Ti2O6 | 11.824 | 27 | −138.84486 | −0.047 | 0.0079 |
| VASP | r2scan+rvv10 (spin) | 500 | Sr1Ti1O3 | 11.953 | 10 | −69.40312 |  | 0.0000 |
| VASP | r2scan+rvv10 | 600 | Sr1Ti1O3 | 11.838 | 8 | −69.41025 | 0.042 | 0.0000 |
| VASP | r2scan+rvv10 | 600 | Sr1Ti1O3 | 11.838 | 28 | −69.42068 | −0.004 | 0.0000 |
